# A search for the first reaction for F1-1: KRb4Mg9Au4H27

Its self-consistent runs, the preliminary ones and those for corrections included. Energies and band edges depend on the cutoff and k-points, and different programs and functionals share no zero
| Program | Functional | Cutoff (eV) | Cell | Å³/atom | k-points | Energy (eV) | Pressure (GPa) | Largest force (eV/Å) |
| --- | --- | --- | --- | --- | --- | --- | --- | --- |
| VASP | r2scan+rvv10 (spin) | 500 | H2 | 11.780 | 30 | −6.81535 |  | 0.0908 |
| VASP | r2scan+rvv10 | 600 | H2 | 12.342 | 18 | −6.82594 | −0.005 | 0.0026 |
| VASP | r2scan+rvv10 | 600 | H2 | 92.853 | 18 | −6.81724 | 0.263 | 0.1970 |
| VASP | r2scan+rvv10 | 600 | H2 | 9.977 | 6 | −6.82717 | 0.030 | 0.0176 |
| VASP | r2scan+rvv10 | 600 | H2 | 13.197 | 22 | −6.82567 | −0.000 | 0.0004 |
| VASP | r2scan+rvv10 | 600 | H2 | 12.290 | 18 | −6.82590 | 0.002 | 0.0013 |
| VASP | r2scan+rvv10 | 600 | H2 | 12.290 | 75 | −6.82583 | −0.182 | 0.0012 |
| VASP | r2scan+rvv10 (spin) | 500 | Mg1Au1 | 17.612 | 14 | −54.60433 |  | 0.0000 |
| VASP | r2scan+rvv10 (spin) | 600 | Mg1Au1 | 17.209 | 28 | −54.67488 | 0.118 | 0.0000 |
| VASP | r2scan+rvv10 (spin) | 500 | Mg1Au1 | 17.209 | 55 | −54.64810 |  | 0.0000 |
| VASP | r2scan+rvv10 | 500 | Mg1Au1 | 17.209 | 55 | −54.64810 |  | 0.0000 |
| VASP | r2scan+rvv10 | 600 | Mg1Au1 | 17.209 | 140 | −54.65302 | −0.029 | 0.0000 |
| VASP | r2scan+rvv10 (spin) | 500 | K1Mg1H3 | 12.686 | 10 | −24.31596 |  | 0.0000 |
| VASP | r2scan+rvv10 | 600 | K1Mg1H3 | 12.540 | 8 | −24.32806 | −0.004 | 0.0000 |
| VASP | r2scan+rvv10 | 600 | K1Mg1H3 | 12.540 | 28 | −24.33015 | −0.107 | 0.0000 |
| VASP | r2scan+rvv10 (spin) | 500 | Rb6Mg6H18 | 14.279 | 6 | −191.49130 |  | 0.0812 |
| VASP | r2scan+rvv10 | 600 | Rb6Mg6H18 | 14.048 | 6 | −191.57489 | −0.003 | 0.0031 |
| VASP | r2scan+rvv10 | 600 | Rb6Mg6H18 | 14.048 | 10 | −191.57690 | −0.068 | 0.0026 |
| VASP | r2scan+rvv10 (spin) | 500 | Ba4F10 | 16.908 | 8 | −188.24522 |  | 0.0803 |
| VASP | r2scan+rvv10 (spin) | 600 | Ba4F10 | 16.628 | 12 | −188.27630 | −0.019 | 0.0041 |
| VASP | r2scan+rvv10 | 500 | Ba4F10 | 16.628 | 17 | −187.78180 |  | 0.1494 |
| VASP | r2scan+rvv10 (spin) | 500 | Ba4F10 | 16.628 | 17 | −188.26484 |  | 0.0253 |
| VASP | r2scan+rvv10 (spin) | 500 | Ba4F10 | 16.628 | 17 | −187.78176 |  | 0.1479 |
| VASP | r2scan+rvv10 (spin) | 500 | Ba4F10 | 16.628 | 17 | −188.26003 |  | 0.0347 |
| VASP | r2scan+rvv10 (spin) | 500 | Ba4F10 | 16.628 | 17 | −188.25931 |  | 0.0370 |
| VASP | r2scan+rvv10 (spin) | 500 | Ba4F10 | 16.628 | 17 | −188.09513 |  | 0.1722 |
| VASP | r2scan+rvv10 (spin) | 500 | Ba8F20 | 16.628 | 12 | −376.52258 |  | 0.0342 |
| VASP | r2scan+rvv10 (spin) | 600 | Ba4F10 | 16.628 | 42 | −188.26667 | −0.035 | 0.0606 |
| VASP | r2scan+rvv10 (spin) | 500 | Ba1F2 | 19.762 | 10 | −45.63153 |  | 0.0000 |
| VASP | r2scan+rvv10 | 600 | Ba1F2 | 19.520 | 8 | −45.62520 | 0.014 | 0.0000 |
| VASP | r2scan+rvv10 | 600 | Ba1F2 | 19.520 | 20 | −45.62528 | −0.003 | 0.0000 |
| VASP | r2scan+rvv10 (spin) | 500 | Ba4F8 | 17.914 | 10 | −182.44329 |  | 0.0223 |
| VASP | r2scan+rvv10 | 600 | Ba4F8 | 17.558 | 8 | −182.44200 | 0.011 | 0.0232 |
| VASP | r2scan+rvv10 | 600 | Ba4F8 | 17.558 | 28 | −182.44258 | −0.007 | 0.0232 |
| VASP | r2scan+rvv10 (spin) | 500 | Ba2F4 | 17.015 | 10 | −90.81487 |  | 0.0000 |
| VASP | r2scan+rvv10 | 600 | Ba2F4 | 16.470 | 8 | −90.82953 | 0.026 | 0.0000 |
| VASP | r2scan+rvv10 | 600 | Ba2F4 | 16.470 | 24 | −90.82941 | −0.006 | 0.0000 |
| VASP | r2scan+rvv10 (spin) | 500 | Au2H6Rb2 | 15.483 | 6 | −153.40250 |  | 0.0421 |
| VASP | r2scan+rvv10 | 600 | Au2H6Rb2 | 15.534 | 6 | −153.42998 | −0.019 | 0.0044 |
| VASP | r2scan+rvv10 | 600 | Au2H6Rb2 | 15.534 | 18 | −153.42790 | −0.059 | 0.0030 |
| VASP | r2scan+rvv10 (spin) | 500 | Ba2Mg7H18 | 11.370 | 14 | −155.21679 |  | 0.0572 |
| VASP | r2scan+rvv10 | 600 | Ba2Mg7H18 | 11.293 | 10 | −155.30204 | −0.003 | 0.0087 |
| VASP | r2scan+rvv10 | 600 | Ba2Mg7H18 | 11.293 | 36 | −155.30335 | −0.122 | 0.0110 |
| VASP | r2scan+rvv10 (spin) | 500 | Ba4Mg6H20 | 12.752 | 7 | −216.38175 |  | 0.0819 |
| VASP | r2scan+rvv10 | 600 | Ba4Mg6H20 | 12.508 | 4 | −216.49520 | 0.010 | 0.0211 |
| VASP | r2scan+rvv10 | 600 | Ba4Mg6H20 | 12.508 | 21 | −216.49497 | −0.097 | 0.0227 |
| VASP | r2scan+rvv10 (spin) | 500 | K1Mg1F3 | 12.656 | 10 | −38.78097 |  | 0.0000 |
| VASP | r2scan+rvv10 | 600 | K1Mg1F3 | 12.374 | 8 | −38.78333 | −0.049 | 0.0000 |
| VASP | r2scan+rvv10 | 600 | K1Mg1F3 | 12.374 | 28 | −38.78333 | −0.046 | 0.0000 |
| VASP | r2scan+rvv10 (spin) | 500 | Rb1Mg1F3 | 13.378 | 10 | −46.32476 |  | 0.0000 |
| VASP | r2scan+rvv10 | 600 | Rb1Mg1F3 | 13.112 | 8 | −46.32299 | 0.140 | 0.0000 |
| VASP | r2scan+rvv10 | 600 | Rb1Mg1F3 | 13.112 | 28 | −46.32333 | 0.130 | 0.0000 |
| VASP | r2scan+rvv10 (spin) | 500 | Mg2F4 | 10.794 | 15 | −42.63151 |  | 0.0286 |
| VASP | r2scan+rvv10 | 600 | Mg2F4 | 10.663 | 12 | −42.62252 | −0.068 | 0.0003 |
| VASP | r2scan+rvv10 | 600 | Mg2F4 | 10.663 | 42 | −42.62253 | −0.066 | 0.0005 |
| VASP | r2scan+rvv10 (spin) | 500 | Rb2Au2H4 | 18.648 | 9 | −146.55011 |  | 0.0004 |
| VASP | r2scan+rvv10 | 600 | Rb2Au2H4 | 18.612 | 6 | −146.59850 | −0.007 | 0.0003 |
| VASP | r2scan+rvv10 | 600 | Rb2Au2H4 | 18.612 | 18 | −146.59866 | −0.046 | 0.0008 |
| VASP | r2scan+rvv10 (spin) | 500 | Ba6Mg7H26 | 13.228 | 6 | −300.95388 |  | 0.1418 |
| VASP | r2scan+rvv10 | 600 | Ba6Mg7H26 | 12.956 | 6 | −301.10041 | 0.009 | 0.0171 |
| VASP | r2scan+rvv10 | 600 | Ba6Mg7H26 | 12.956 | 13 | −301.10394 | −0.089 | 0.0174 |
